# A swap for S1: ZnSb12O19

Its self-consistent runs, the preliminary ones and those for corrections included. Energies and band edges depend on the cutoff and k-points, and different programs and functionals share no zero. A gap that is reported also takes in k-points off these meshes
| Program | Functional | Cutoff (eV) | Cell | Å³/atom | k-points | Energy (eV) | Band edges on its mesh (eV) | Pressure (GPa) | Largest force (eV/Å) |
| --- | --- | --- | --- | --- | --- | --- | --- | --- | --- |
| Our DFT code | r2scan+rvv10 | 500 | Zn2Sb24O38 | 16.831 | 7 | −184165.92221 | 6.9575 9.8748 | −0.552 | 0.1358 |
| Our DFT code | r2scan+rvv10 | 500 | Zn2Sb24O38 | 16.768 | 7 | −184165.93376 | 7.0127 9.9368 | −0.000 | 0.0044 |
| Our DFT code | r2scan+rvv10 | 500 | Zn2Sb24O38 | 16.768 | 23 | −184165.93378 | 7.0170 9.9386 | −0.000 | 0.0043 |
| Our DFT code | r2scan+rvv10 | 500 | Zn4Sb48O76 | 16.768 | 3 | −368331.45557 | 7.1116 9.9308 | 0.060 | 0.0207 |
| Our DFT code | r2scan+rvv10 (spin) | 500 | Zn4Sb48O76 | 16.768 | 3 | −368331.45557 | 7.1116 9.9308 | 0.060 | 0.0207 |
| Our DFT code | r2scan+rvv10 (spin) | 500 | Zn4Sb48O76 | 16.768 | 3 | −368331.45557 | 7.1116 9.9309 | 0.060 | 0.0207 |
| Our DFT code | r2scan+rvv10 | 500 | Zn4Sb48O76 | 16.768 | 3 | −368331.34492 | 7.0814 9.8968 | 0.072 | 0.0222 |
| Our DFT code | r2scan+rvv10 (spin) | 500 | Zn4Sb48O76 | 16.768 | 3 | −368331.34492 | 7.0814 9.8968 | 0.072 | 0.0222 |
| Our DFT code | r2scan+rvv10 | 500 | Zn4Sb48O76 | 16.768 | 3 | −368331.24488 | 7.1248 9.9388 | −0.160 | 0.0181 |
| Our DFT code | r2scan+rvv10 (spin) | 500 | Zn4Sb48O76 | 16.768 | 3 | −368331.24488 | 7.1248 9.9388 | −0.160 | 0.0181 |
| Our DFT code | r2scan+rvv10 | 500 | Zn2Sb24O38 | 16.768 | 10 | −184165.93378 | 7.0127 9.9583 | −0.000 | 0.0043 |
| Our DFT code | r2scan+rvv10 | 500 | Zn2Sb24O38 | 16.768 | 7 | −184165.93376 | 7.0127 9.9368 |  |  |
| Our DFT code | r2scan+rvv10 | 500 | Zn2Sb24O38 | 16.768 | 6 | −184165.93292 | 7.0127 9.9173 | −0.000 | 0.0044 |
| Our DFT code | r2scan+rvv10 | 500 | Zn4Sb48O76 | 16.768 | 6 | −368331.45720 | 7.1069 9.9155 | 0.060 | 0.0204 |
| Our DFT code | r2scan+rvv10 | 500 | Zn4Sb48O76 | 16.768 | 6 | −368331.34665 | 7.0814 9.9091 | 0.072 | 0.0219 |
| Our DFT code | r2scan+rvv10 | 500 | Zn4Sb48O76 | 16.768 | 3 | −368331.86558 | 7.0118 9.9184 | −0.003 | 0.0159 |
